# Powder patterns and thermal motion: Cs15Na3Nb2V2AsPO24, polymorph S236

DFT here is VASP in r²SCAN+rVV10.

The nominal charges in Cs15Na3Nb2V2AsPO24 are Cs +1, Na +1, Nb +5, V +5, As +5, P +5 and O -2.

Conventional cell of polymorph S236 at 300 K, from DFT's static cell and the learned potential's expansion by zero-point and thermal motion together
| Space group | a (Å) | b | c | α (°) | β | γ |
| --- | --- | --- | --- | --- | --- | --- |
| P1 | 8.560 | 8.648 | 14.668 | 106.8 | 90.5 | 91.0 |

Its highest X-ray peaks from 2θ = 3.1° to 70°, simulated for a wavelength of 1.5406 Å and lines 0.12° wide, each given by the reflection that adds the most at its top, and how far the learned potential's own cell would shift that
| h k l | d (Å) | 2θ (°) | Peak's height (highest = 100) | Shift in 2θ (°) |
| --- | --- | --- | --- | --- |
| 0 2 2 | 3.184 | 28.00 | 100 | 0.02 |
| 0 2 −4 | 3.167 | 28.16 | 49 | 0.04 |
| 2 0 3 | 3.134 | 28.45 | 49 | 0.03 |
| 2 −2 1 | 3.068 | 29.09 | 43 | −0.05 |
| 2 2 −1 | 3.015 | 29.60 | 37 | −0.04 |
| 0 0 6 | 2.340 | 38.44 | 23 | 0.14 |

Mean square displacements in S236 at 300 K, in the learned potential (Å²)
| O | Na | P | V | As | Nb | Cs |
| --- | --- | --- | --- | --- | --- | --- |
| 0.0275 | 0.0200 | 0.0148 | 0.0120 | 0.0132 | 0.0107 | 0.0226 |

Limits and warnings
Texture, absorption, anomalous scattering and diffuse scattering are left out.
With the force constants interpolated between the supercell's own wave vectors, S236 has imaginary modes down to 0.05i THz, which are left out of any sum that meets them. They may be artefacts of that interpolation.
In S236 42% of the rms force at 300 K isn't harmonic, so its values at that temperature and above are rough.
No separate long-range electric term is added to the phonons, so the splitting of longitudinal from transverse optical modes is missing at Γ and rough near it.
